# Inelastic neutron scattering: Rb3Sb5Br28, polymorph S2

The nominal charges in Rb3Sb5Br28 are Rb +1, Sb +5 and Br -1.

Inelastic neutron scattering of polymorph S2: peaks of a powder's coherent one-phonon spectrum at 20 K, from the learned potential's phonons, averaged over Q from 2 to 10 1/Å
A peak is a bin, 0.51 meV wide, that stands over three combined standard errors above the dip between it and any higher one. The search starts after the first bin that lies wholly above 0.1 THz, and at most the ten highest are listed.
| Energy (meV) | THz | S (fm² per meV and atom) | Standard error of S over ten batches of directions |
| --- | --- | --- | --- |
| 2.3 | 0.55 | 0.9214 | ±0.0209 |
| 10.4 | 2.51 | 0.2648 | ±0.0030 |
| 11.4 | 2.75 | 0.1425 | ±0.0019 |
| 13.4 | 3.24 | 0.2555 | ±0.0032 |
| 15.4 | 3.73 | 0.1521 | ±0.0018 |
| 21.5 | 5.20 | 0.0712 | ±0.0020 |
| 24.5 | 5.93 | 0.0599 | ±0.0014 |
| 27.6 | 6.67 | 0.0175 | ±0.0005 |
| 29.6 | 7.16 | 0.0382 | ±0.0007 |
| 31.6 | 7.65 | 0.0310 | ±0.0003 |

Limits and warnings
The bars cover the sampling alone. Incoherent scattering, absorption, scattering by several phonons and the modes' widths are left out, as is which Q and E an instrument can reach.
In S2 40% of the rms force at 300 K isn't harmonic, so its values at that temperature and above are rough.
No separate long-range electric term is added to the phonons, so the splitting of longitudinal from transverse optical modes is missing at Γ and rough near it.

Wall time and hardware
The phonons, the pair distributions and the neutron spectra together, in the learned potential, for S2 (36 atoms in the cell): 24 s on one H100 and 20 CPU cores, both shared with up to five other calculations.
